# Phonons of AgSbO3 in DFT: K2TlAgHg2Sb6O18

Calculated with VASP (r²SCAN+rVV10) and phonopy.

## The displacements

| Run | Atom | Displacement (Å) | Energy above the undisplaced cell (meV) | Restoring force over displacement (eV/Å²) | Electronic steps |
| --- | --- | --- | --- | --- | --- |
| 1 | O 1 | −0.0141 0.0000 −0.0141 | 3.32 | 13.609 | 14 |
| 2 | Ag 49 | −0.0200 0.0000 0.0000 | 0.74 | 2.312 | 12 |
| 3 | Sb 65 | −0.0200 0.0000 0.0000 | 7.51 | 36.780 | 25 |
| 4 | O 1 | 0.0141 0.0000 0.0141 | 3.23 | 13.152 | 16 |
| 5 | Ag 49 | 0.0200 −0.0000 −0.0000 | 0.72 | 2.339 | 14 |
| 6 | Sb 65 | 0.0200 −0.0000 −0.0000 | 7.67 | 36.568 | 15 |

## The run that the report quotes

```
DAV:  19    -0.107687483553E+04    0.12484E-02   -0.97347E-04 10320   0.372E-01    0.433E-01
DAV:  20    -0.107687412362E+04    0.71191E-03   -0.81047E-04 10512   0.301E-01    0.276E-01
DAV:  21    -0.107687366610E+04    0.45752E-03   -0.71467E-04 10232   0.303E-01    0.126E-01
DAV:  22    -0.107687357138E+04    0.94719E-04   -0.36545E-04 11184   0.174E-01    0.474E-02
DAV:  23    -0.107687355525E+04    0.16135E-04   -0.34760E-05  7424   0.648E-02    0.345E-02
DAV:  24    -0.107687355584E+04   -0.59794E-06   -0.34746E-05  7168   0.363E-02    0.355E-02
DAV:  25    -0.107687355632E+04   -0.47708E-06   -0.27276E-06  4064   0.221E-02
   1 F= -.10768736E+04 E0= -.10768736E+04  d E =-.340930E-21
```

```
  FREE ENERGIE OF THE ION-ELECTRON SYSTEM (eV)
  ---------------------------------------------------
  free  energy   TOTEN  =     -1076.87355632 eV

  energy  without entropy=    -1076.87355632  energy(sigma->0) =    -1076.87355632
 POSITION                                       TOTAL-FORCE (eV/Angst)
 -----------------------------------------------------------------------------------
     -3.07891     -5.13223     -5.13223         0.017101     -0.008378      0.008378
     -3.07891      0.00000      0.00000         0.000992      0.000548     -0.000548
     -8.21114     -5.13223      0.00000         0.002355      0.005880      0.015879
     -8.21114      0.00000     -5.13223         0.002355     -0.015879     -0.005880
     -7.18556     -5.13223     -5.13223        -0.077784     -0.051171      0.051171
     -7.18556      0.00000      0.00000        -0.004883     -0.000802      0.000802
     -2.05333     -5.13223     -0.00000         0.007752     -0.000328     -0.000944
     -2.05333     -0.00000     -5.13223         0.007752      0.000944      0.000328
     -5.13223     -5.13223     -3.07891        -0.015861     -0.015717      0.004849
     -5.13223     -0.00000     -8.21114        -0.000650      0.007296     -0.004294
     -0.00000     -5.13223     -8.21114         0.020041      0.008523      0.003847
     -0.00000     -0.00000     -3.07891         0.003393      0.000097     -0.002689
     -5.13223     -5.13223     -7.18556        -0.117563      0.081367      0.046734
     -5.13223      0.00000     -2.05333        -0.003170      0.004319      0.001361
      0.00000     -5.13223     -2.05333         0.005976     -0.000881      0.001074
     -0.00000     -0.00000     -7.18556         0.004767     -0.005203      0.001571
     -5.13223     -3.07891     -5.13223        -0.117563     -0.046734     -0.081367
     -5.13223     -8.21114     -0.00000        -0.003170     -0.001361     -0.004319
      0.00000     -3.07891     -0.00000         0.004767     -0.001571      0.005203
      0.00000     -8.21114     -5.13223         0.005976     -0.001074      0.000881
     -5.13223     -7.18556     -5.13223        -0.015861     -0.004849      0.015717
     -5.13223     -2.05333      0.00000        -0.000650      0.004294     -0.007296
      0.00000     -7.18556     -0.00000         0.003393      0.002689     -0.000097
     -0.00000     -2.05333     -5.13223         0.020041     -0.003847     -0.008523
     -4.61944     -2.56612     -2.56612         0.003393      0.005885      0.015902
     -4.61944     -7.69835     -7.69835         0.003393     -0.015902     -0.005885
     -9.75168     -2.56612     -7.69835         0.018233     -0.008524      0.008524
     -9.75168     -7.69835     -2.56612         0.001884      0.000556     -0.000556
     -0.51279     -2.56612     -2.56612         0.006836     -0.000576     -0.000756
     -0.51279     -7.69835     -7.69835         0.006836      0.000756      0.000576
     -5.64503     -2.56612     -7.69835        -0.079064     -0.049174      0.049174
     -5.64503     -7.69835     -2.56612        -0.005828     -0.000810      0.000810
     -2.56612     -2.56612     -4.61944         0.019861      0.008433      0.004699
     -2.56612     -7.69835     -9.75168         0.003259      0.000113     -0.001758
     -7.69835     -2.56612     -9.75168        -0.016066     -0.015629      0.005955
     -7.69835     -7.69835     -4.61944        -0.000710      0.007347     -0.003300
     -2.56612     -2.56612     -0.51279         0.006252     -0.001090      0.000047
     -2.56612     -7.69835     -5.64503         0.004851     -0.005239      0.000474
     -7.69835     -2.56612     -5.64503        -0.125096      0.091569      0.051727
     -7.69835     -7.69835     -0.51279        -0.003029      0.004147      0.000342
     -2.56612     -4.61944     -2.56612         0.004851     -0.000474      0.005239
     -2.56612     -9.75168     -7.69835         0.006252     -0.000047      0.001090
     -7.69835     -4.61944     -7.69835        -0.125096     -0.051727     -0.091569
     -7.69835     -9.75168     -2.56612        -0.003029     -0.000342     -0.004147
     -2.56612     -0.51279     -2.56612         0.003259      0.001758     -0.000113
     -2.56612     -5.64503     -7.69835         0.019861     -0.004699     -0.008433
     -7.69835     -0.51279     -7.69835        -0.016066     -0.005955      0.015629
     -7.69835     -5.64503     -2.56612        -0.000710      0.003300     -0.007347
     -6.41529     -8.98141     -6.41529         0.006892      0.001171     -0.001987
     -6.41529     -3.84918     -1.28306         0.006892      0.001987     -0.001171
     -1.28306     -8.98141     -1.28306        -0.001662     -0.001649      0.001649
     -1.28306     -3.84918     -6.41529        -0.010710     -0.004608      0.004608
     -6.41529     -6.41529     -8.98141         0.019370     -0.002798      0.002864
     -6.41529     -1.28306     -3.84918         0.019370     -0.002864      0.002798
     -1.28306     -6.41529     -3.84918        -0.004171      0.002802     -0.002802
     -1.28306     -1.28306     -8.98141        -0.004658      0.003132     -0.003132
     -8.98141     -6.41529     -6.41529        -0.015513     -0.017048      0.003913
     -8.98141     -1.28306     -1.28306        -0.000948      0.001667      0.000822
     -3.84918     -6.41529     -1.28306        -0.001055      0.001564      0.000720
     -3.84918     -1.28306     -6.41529        -0.015744     -0.016551      0.004240
     -8.98141     -8.98141     -8.98141        -0.000948     -0.000822     -0.001667
     -8.98141     -3.84918     -3.84918        -0.015513     -0.003913      0.017048
     -3.84918     -8.98141     -3.84918        -0.001055     -0.000720     -0.001564
     -3.84918     -3.84918     -8.98141        -0.015744     -0.004240      0.016551
     -6.43529     -3.84918     -6.41529         0.735596      0.026038     -0.026038
     -6.41529     -8.98141     -1.28306         0.004948      0.006286     -0.006286
     -1.28306     -3.84918     -1.28306        -0.024103      0.006586     -0.008132
     -1.28306     -8.98141     -6.41529        -0.024103      0.008132     -0.006586
     -6.41529     -6.41529     -3.84918         0.030761     -0.022798      0.022798
     -6.41529     -1.28306     -8.98141         0.031084     -0.022661      0.022661
     -1.28306     -6.41529     -8.98141        -0.030479     -0.008716      0.008741
     -1.28306     -1.28306     -3.84918        -0.030479     -0.008741      0.008716
     -3.84918     -6.41529     -6.41529        -0.036556      0.051617     -0.023348
     -3.84918     -1.28306     -1.28306         0.001245     -0.015365     -0.008855
     -8.98141     -6.41529     -1.28306         0.001132     -0.015280     -0.008523
     -8.98141     -1.28306     -6.41529        -0.036751      0.052599     -0.022630
     -3.84918     -3.84918     -3.84918        -0.036556      0.023348     -0.051617
     -3.84918     -8.98141     -8.98141         0.001245      0.008855      0.015365
     -8.98141     -3.84918     -8.98141        -0.036751      0.022630     -0.052599
     -8.98141     -8.98141     -3.84918         0.001132      0.008523      0.015280
 -----------------------------------------------------------------------------------
    total drift:                                0.008744     -0.000081      0.000090
```

## Frequencies at the wave vectors that the supercell holds, in THz

(0.500, 0.500, 0.000): 0.76i 0.76i 0.39i 0.39i 0.57 0.57 2.31 2.31 2.34 2.34 2.52 2.52 2.91 2.91 4.53 4.53 4.70 4.70 4.78 4.78 5.31 5.31 5.83 5.83 6.65 6.65 7.20 7.20 8.41 8.41 8.85 8.85 8.87 8.87 9.63 9.63 11.96 11.96 12.03 12.03 12.06 12.06 13.19 13.19 14.15 14.15 14.72 14.72 19.48 19.48 20.30 20.30 21.56 21.56 22.77 22.77 24.38 24.38 25.46 25.46

Further known sources of error: the electrons' incomplete convergence.
